# The removal of an element for F1-1: KRbTa3AuO9

Its self-consistent runs, the preliminary ones and those for corrections included. Energies and band edges depend on the cutoff and k-points, and different programs and functionals share no zero
| Program | Functional | Cutoff (eV) | Cell | Å³/atom | k-points | Energy (eV) | Pressure (GPa) | Largest force (eV/Å) |
| --- | --- | --- | --- | --- | --- | --- | --- | --- |
| VASP | r2scan+rvv10 (spin) | 500 | Rb4Au4Ta12O36 | 15.621 | 6 | −1219.29700 |  | 0.6437 |
| VASP | r2scan+rvv10 | 600 | Rb4Au4Ta12O36 | 15.232 | 7 | −1219.53665 | −0.002 | 0.0193 |
| VASP | r2scan+rvv10 | 600 | Rb4Au4Ta12O36 | 15.232 | 20 | −1219.53752 | −0.024 | 0.0189 |
| VASP | r2scan+rvv10 (spin) | 500 | Rb4Au4Ta12O36 | 16.678 | 6 | −1215.75923 |  | 2.2422 |
| VASP | r2scan+rvv10 (spin) | 500 | Rb4Au4Ta12O36 | 15.232 | 7 | −1219.48207 |  | 0.0157 |
| VASP | r2scan+rvv10 | 500 | Rb4Au4Ta12O36 | 15.232 | 7 | −1219.48205 |  | 0.0150 |
| VASP | r2scan+rvv10 | 600 | Rb4Au4Ta12O36 | 15.232 | 14 | −1219.53722 | −0.021 | 0.0187 |
| VASP | r2scan+rvv10 (spin) | 500 | Au4O6 | 13.332 | 12 | −233.86840 |  | 0.1084 |
| VASP | r2scan+rvv10 | 600 | Au4O6 | 12.980 | 10 | −233.91431 | 0.124 | 0.0069 |
| VASP | r2scan+rvv10 | 600 | Au4O6 | 12.980 | 44 | −233.91464 | 0.138 | 0.0080 |
| VASP | r2scan+rvv10 (spin) | 500 | Rb4Ta20O52 | 13.680 | 4 | −1613.18502 |  | 0.2390 |
| VASP | r2scan+rvv10 | 600 | Rb4Ta20O52 | 13.525 | 3 | −1613.35506 | 0.012 | 0.0123 |
| VASP | r2scan+rvv10 | 600 | Rb4Ta20O52 | 13.525 | 12 | −1613.36731 | 0.003 | 0.0135 |
| VASP | r2scan+rvv10 (spin) | 500 | Rb1Ta1O3 | 13.337 | 14 | −98.36194 |  | 0.2224 |
| VASP | r2scan+rvv10 | 600 | Rb1Ta1O3 | 13.127 | 12 | −98.37340 | 0.138 | 0.0245 |
| VASP | r2scan+rvv10 | 600 | Rb1Ta1O3 | 13.127 | 40 | −98.37853 | 0.097 | 0.0730 |
| VASP | r2scan+rvv10 (spin) | 500 | Rb4Ta4O12 | 16.661 | 8 | −393.30825 |  | 0.1655 |
| VASP | r2scan+rvv10 | 600 | Rb4Ta4O12 | 16.462 | 6 | −393.33795 | 0.108 | 0.0112 |
| VASP | r2scan+rvv10 | 600 | Rb4Ta4O12 | 16.462 | 23 | −393.33869 | −0.018 | 0.0118 |
| VASP | r2scan+rvv10 (spin) | 500 | Rb4Au4Ta12O36 | 16.435 | 6 | −1218.67272 |  | 0.7192 |
| VASP | r2scan+rvv10 | 600 | Rb4Au4Ta12O36 | 15.301 | 6 | −1219.53051 | −0.016 | 0.0243 |
| VASP | r2scan+rvv10 | 600 | Rb4Au4Ta12O36 | 15.301 | 20 | −1219.53236 | −0.022 | 0.0227 |
| VASP | r2scan+rvv10 (spin) | 500 | Rb4Au4Ta12O36 | 15.232 | 6 | −1219.48326 |  | 0.0154 |
| VASP | r2scan+rvv10 | 600 | Rb4Au4Ta12O36 | 15.226 | 6 | −1219.53766 | −0.016 | 0.0179 |
| VASP | r2scan+rvv10 | 600 | Rb4Au4Ta12O36 | 15.226 | 20 | −1219.53773 | −0.027 | 0.0202 |
| VASP | r2scan+rvv10 | 600 | Rb4Au4Ta12O36 | 15.232 | 14 | −1219.53721 | −0.012 | 0.0191 |

Further known sources of error: forms, sites, paths or phases that the search missed.
